# The study of a defect for S81: NaB4SbF16

The Sb vacancy was tried at charges from +1 to −3. The defect's levels aren't settled, since at a charge of +1, −1 and −2 a run didn't finish or didn't settle, or the whole cell rearranged.

Its self-consistent runs, the preliminary ones and those for corrections included. Energies and band edges depend on the cutoff and k-points, and different programs and functionals share no zero. A gap that is reported also takes in k-points off these meshes
| Program | Functional | Cutoff (eV) | Cell | Å³/atom | k-points | Energy (eV) | Band edges on its mesh (eV) | Pressure (GPa) | Largest force (eV/Å) |
| --- | --- | --- | --- | --- | --- | --- | --- | --- | --- |
| Our DFT code | r2scan+rvv10 | 500 | Na2Sb2B8F32 | 12.118 | 14 | −43160.16905 | −0.2773 6.1974 | −0.121 | 0.1552 |
| Our DFT code | r2scan+rvv10 | 500 | Na2Sb2B8F32 | 12.129 | 14 | −43160.17707 | −0.2670 6.1791 | 0.001 | 0.0010 |
| Our DFT code | r2scan+rvv10 | 500 | Na2Sb2B8F32 | 12.129 | 42 | −43160.17708 | −0.2615 6.1791 | 0.001 | 0.0010 |
| Our DFT code | r2scan (the frozen core as stored) | 500 | Na2Sb2B8F32 | 12.129 | 14 | −43177.26820 | −0.2703 6.1997 | 0.745 | 0.0545 |
| Our DFT code | r2scan (the frozen core as stored) | 500 | Na2Sb2B8F32 | 12.129 | 42 | −43177.26821 | −0.2651 6.1997 | 0.745 | 0.0545 |
| Our DFT code | r2scan (the frozen core as stored) | 500 | Na2Sb2B8F32 | 12.129 | 42 | −43177.26821 | −0.2651 6.1997 |  |  |
| Our DFT code | hse06 (the frozen core as stored) | 500 | Na2Sb2B8F32 | 12.129 | 7 | −43093.45365 | −0.9901 6.4687 |  |  |
| Our DFT code | r2scan (the frozen core as stored) | 500 | Na2Sb2B8F32 | 12.129 | 26 | −43177.26822 | −0.2651 6.1997 | 0.745 | 0.0545 |
| VASP | r2scan | 420 | Na2Sb2B8F32 | 12.129 | 26 | −345.48484 |  | −4.827 | 0.2227 |
| VASP | r2scan+rvv10 | 420 | Na2Sb2B8F32 | 12.129 | 26 | −335.95067 |  | −5.585 | 0.2669 |
| Our DFT code | r2scan | 500 | Na2Sb2B8F32 | 12.129 | 14 | −43177.25870 | −0.2678 6.2011 | 0.785 | 0.0429 |
| Our DFT code | r2scan | 500 | Na2Sb2B8F32 | 12.129 | 42 | −43177.25871 | −0.2626 6.2011 | 0.785 | 0.0429 |
| Our DFT code | r2scan | 500 | Na2Sb2B8F32 | 12.129 | 14 | −43177.25870 | −0.2678 6.2011 |  |  |
| VASP | r2scan+rvv10 | 420 | B12 | 7.224 | 32 | −87.84934 |  | 0.041 | 0.0627 |
| VASP | r2scan+rvv10 | 420 | Na1 | 37.656 | 56 | −3.27982 |  | −0.263 | 0.0000 |
| VASP | r2scan+rvv10 | 420 | Sb2 | 31.584 | 111 | −51.07742 |  | −0.519 | 0.0882 |
| Our DFT code | r2scan+rvv10 (spin) | 500 | B8F24 | 14.537 | 11 | −20702.84743 | −4.1753 4.9709 | −0.737 | 0.0758 |
| Our DFT code | r2scan+rvv10 | 500 | B8F24 | 12.487 | 8 | −20703.10323 | −3.0385 6.3079 | 0.001 | 0.0137 |
| Our DFT code | r2scan+rvv10 | 500 | B8F24 | 12.487 | 10 | −20703.10320 | −3.0373 6.3079 | 0.002 | 0.0139 |
| Our DFT code | r2scan+rvv10 | 500 | B8F24 | 12.487 | 40 | −20703.10318 | −3.0373 6.3079 | 0.002 | 0.0139 |
| Our DFT code | r2scan+rvv10 (spin) | 500 | Sb2F6 | 16.070 | 24 | −17853.17907 | 3.0926 8.0846 | −1.440 | 0.2829 |
| Our DFT code | r2scan+rvv10 | 500 | Sb2F6 | 15.528 | 15 | −17853.19379 | 3.5168 8.5791 | −0.003 | 0.0251 |
| Our DFT code | r2scan+rvv10 | 500 | Sb2F6 | 15.530 | 15 | −17853.19415 | 3.5101 8.5725 | −0.014 | 0.0068 |
| Our DFT code | r2scan+rvv10 | 500 | Sb2F6 | 15.530 | 64 | −17853.19417 | 3.5101 8.5725 | −0.014 | 0.0069 |
| Our DFT code | r2scan+rvv10 (spin) | 500 | Na2B2F8 | 11.601 | 18 | −9779.39200 | −1.1357 7.8774 | −0.752 | 0.0457 |
| Our DFT code | r2scan+rvv10 | 500 | Na2B2F8 | 11.288 | 15 | −9779.40371 | −0.9078 8.2358 | 0.010 | 0.0146 |
| Our DFT code | r2scan+rvv10 | 500 | Na2B2F8 | 11.288 | 55 | −9779.40371 | −0.9078 8.2358 | 0.010 | 0.0146 |
| Our DFT code | r2scan+rvv10 (spin) | 500 | Na1Sb1F6 | 14.838 | 18 | −12846.16954 | −1.0498 5.0953 | −1.495 | 0.1650 |
| Our DFT code | r2scan+rvv10 | 500 | Na1Sb1F6 | 14.040 | 14 | −12846.18825 | −0.5137 5.7124 | −0.091 | 0.0096 |
| Our DFT code | r2scan+rvv10 | 500 | Na1Sb1F6 | 14.040 | 74 | −12846.18821 | −0.5137 5.7124 | −0.091 | 0.0095 |
| Our DFT code | r2scan+rvv10 (spin) | 500 | Sb8F28 | 15.848 | 9 | −74648.86440 | 2.0250 6.7176 | −1.835 | 0.2487 |
| Our DFT code | r2scan+rvv10 | 500 | Sb8F28 | 14.788 | 8 | −74649.06431 | 2.9752 7.4935 | −0.008 | 0.0164 |
| Our DFT code | r2scan+rvv10 | 500 | Sb8F28 | 14.783 | 8 | −74649.06540 | 2.9847 7.5047 | −0.003 | 0.0017 |
| Our DFT code | r2scan+rvv10 | 500 | Sb8F28 | 14.783 | 26 | −74649.06559 | 3.0256 7.5047 | −0.003 | 0.0018 |

Its other runs
| Program | Run | Functional | Cutoff or basis | Atoms | k-mesh | Charge | Energy (eV) | Levels round the gap (eV) |
| --- | --- | --- | --- | --- | --- | --- | --- | --- |
| VASP | supercell | pbesol | 420 eV | 88 | one point |  | −504.71472 | −2.054 −2.049 3.604 3.632 |
| VASP | supercell | pbesol | 420 eV | 87 | one point | -3 | −493.38026 | 2.537 2.552 2.685 2.961 |
| VASP | supercell | pbesol | 420 eV | 87 | one point | -1 | −492.51065 | 0.659 0.838 0.930 3.038 |
| VASP | supercell | pbesol | 420 eV | 87 | one point | -1 | −491.78503 | −1.776 −1.618 0.293 3.095 |
| VASP | supercell | pbesol | 420 eV | 87 | one point | -1 | −491.81692 | −1.817 −1.660 0.484 3.094 |
| VASP | supercell | pbesol | 420 eV | 87 | one point | +1 | −490.09355 | −2.353 −2.254 0.707 1.234 |
| VASP | supercell | pbesol | 420 eV | 87 | one point | +1 | −490.10238 | −2.430 −2.283 0.779 1.306 |
| VASP | supercell | pbesol | 420 eV | 87 | one point | -2 | −493.68435 | −1.664 −1.561 2.974 3.173; −1.645 −1.556 −1.056 2.974 |
| VASP | supercell | pbesol | 420 eV | 87 | one point | -2 | −493.84117 | −1.767 −1.644 3.028 3.278; −1.738 −1.644 −0.671 3.028 |
| VASP | supercell | pbesol | 420 eV | 87 | one point |  | −489.92603 | −2.352 −1.741 0.558 3.290; −2.466 −2.352 −1.268 0.558 |
| VASP | supercell | pbesol | 420 eV | 87 | one point |  | −491.73644 | −2.278 −2.239 1.062 3.160; −2.115 −1.737 −0.493 1.064 |
| VASP | supercell | pbesol | 420 eV | 87 | one point |  | −489.92194 | −2.333 −1.774 0.571 3.271; −2.461 −2.333 −1.302 0.571 |
| VASP | supercell | r2scan+rvv10 | 420 eV | 88 | one point |  | −671.99579 | −2.622 −2.620 3.855 3.896 |
| VASP | supercell | r2scan+rvv10 | 420 eV | 87 | one point | -3 | −639.80202 | 2.318 2.368 2.935 3.183 |
| VASP | supercell | r2scan+rvv10 | 420 eV | 87 | one point | -1 | −637.77418 | −2.272 −2.147 0.728 3.317 |
| VASP | supercell | r2scan+rvv10 | 420 eV | 87 | one point | +1 | −636.16449 | −2.964 −2.809 0.935 1.749 |
| VASP | supercell | r2scan+rvv10 | 420 eV | 87 | one point | -2 | −640.23624 | −2.089 −1.996 3.208 3.391; −2.086 −1.994 −0.874 3.208 |
| VASP | supercell | r2scan+rvv10 | 420 eV | 87 | one point |  | −638.25379 | −2.965 −2.834 1.588 3.370; −2.933 −2.711 −0.182 1.590 |
